# A search for the voltage window for S2: SbWS4F

Its self-consistent runs, the preliminary ones and those for corrections included. Energies and band edges depend on the cutoff and k-points, and different programs and functionals share no zero
| Program | Functional | Cutoff (eV) | Cell | Å³/atom | k-points | Energy (eV) | Pressure (GPa) | Largest force (eV/Å) |
| --- | --- | --- | --- | --- | --- | --- | --- | --- |
| VASP | r2scan+rvv10 (spin) | 500 | Sb2F6 | 16.070 | 14 | −87.51771 |  | 0.1620 |
| VASP | r2scan+rvv10 | 600 | Sb2F6 | 15.511 | 12 | −87.50099 | 0.106 | 0.0139 |
| VASP | r2scan+rvv10 | 600 | Sb2F6 | 15.511 | 40 | −87.50166 | 0.017 | 0.0180 |
| VASP | r2scan+rvv10 (spin) | 500 | Sb8S12 | 25.811 | 8 | −302.90917 |  | 0.1099 |
| VASP | r2scan+rvv10 | 600 | Sb8S12 | 24.864 | 4 | −302.88709 | 0.018 | 0.0070 |
| VASP | r2scan+rvv10 | 600 | Sb8S12 | 24.864 | 15 | −302.95015 | 0.030 | 0.0532 |
| VASP | r2scan+rvv10 (spin) | 500 | W2S4 | 19.171 | 14 | −143.04155 |  | 0.0315 |
| VASP | r2scan+rvv10 | 600 | W2S4 | 18.110 | 10 | −143.10322 | 0.025 | 0.0097 |
| VASP | r2scan+rvv10 | 600 | W2S4 | 18.110 | 28 | −143.10229 | 0.127 | 0.0099 |
| VASP | r2scan+rvv10 (spin) | 500 | Li1F1 | 8.176 | 20 | −13.27824 |  | 0.0000 |
| VASP | r2scan+rvv10 | 600 | Li1F1 | 7.865 | 16 | −13.28396 | 0.098 | 0.0000 |
| VASP | r2scan+rvv10 | 600 | Li1F1 | 7.865 | 56 | −13.28395 | −0.220 | 0.0000 |
| VASP | r2scan+rvv10 (spin) | 500 | Li4Sb4F16 | 13.352 | 4 | −228.35587 |  | 0.0846 |
| VASP | r2scan+rvv10 | 600 | Li4Sb4F16 | 13.054 | 4 | −228.36299 | −0.053 | 0.0021 |
| VASP | r2scan+rvv10 | 600 | Li4Sb4F16 | 13.054 | 8 | −228.36297 | −0.078 | 0.0098 |
| VASP | r2scan+rvv10 (spin) | 500 | Sb4S8 | 25.787 | 9 | −166.90517 |  | 0.1315 |
| VASP | r2scan+rvv10 | 600 | Sb4S8 | 23.854 | 7 | −167.01836 | −0.020 | 0.0215 |
| VASP | r2scan+rvv10 | 600 | Sb4S8 | 24.094 | 7 | −167.02868 | 0.018 | 0.0099 |
| VASP | r2scan+rvv10 | 600 | Sb4S8 | 24.094 | 25 | −167.04871 | 0.034 | 0.0494 |
| VASP | r2scan+rvv10 (spin) | 500 | W1S2 | 19.002 | 14 | −71.52361 |  | 0.0375 |
| VASP | r2scan+rvv10 | 600 | W1S2 | 18.151 | 10 | −71.54559 | −0.013 | 0.0080 |
| VASP | r2scan+rvv10 | 600 | W1S2 | 18.151 | 49 | −71.54742 | 0.073 | 0.0129 |
| VASP | r2scan+rvv10 (spin) | 500 | Li4Sb8F28 | 15.114 | 6 | −403.39632 |  | 0.1019 |
| VASP | r2scan+rvv10 | 600 | Li4Sb8F28 | 14.160 | 4 | −403.54657 | −0.074 | 0.0398 |
| VASP | r2scan+rvv10 | 600 | Li4Sb8F28 | 14.160 | 16 | −403.54982 | −0.147 | 0.0400 |
